# HSE06 under pressure for F1-1: BaCaPb4Br2O5

Its self-consistent runs, the preliminary ones and those for corrections included. Energies and band edges depend on the cutoff and k-points, and different programs and functionals share no zero. A gap that is reported also takes in k-points off these meshes
| Program | Functional | Cutoff (eV) | Cell | Å³/atom | k-points | Energy (eV) | Band edges on its mesh (eV) | Pressure (GPa) | Largest force (eV/Å) |
| --- | --- | --- | --- | --- | --- | --- | --- | --- | --- |
| Our DFT code | r2scan+rvv10 | 500 | Ba4Ca4Pb16O20Br8 | 23.042 | 15 | −255554.75622 | 6.2486 9.1821 | −0.203 | 0.0022 |
| Our DFT code | r2scan+rvv10 | 500 | Ba4Ca4Pb16O20Br8 | 23.274 | 15 | −255554.73134 | 6.1254 9.0641 | −0.351 | 0.0012 |
| Our DFT code | r2scan+rvv10 | 500 | Ba4Ca4Pb16O20Br8 | 23.274 | 15 | −255554.72041 | 6.1301 9.0633 | −0.542 | 0.0007 |
| Our DFT code | r2scan+rvv10 | 500 | Ba4Ca4Pb16O20Br8 | 23.274 | 15 | −255554.70962 | 6.1403 9.0720 | −0.587 | 0.0011 |
| Our DFT code | r2scan+rvv10 | 500 | Ba4Ca4Pb16O20Br8 | 22.586 | 15 | −255554.75713 | 6.4961 9.4175 | 0.220 | 0.0020 |
| Our DFT code | r2scan+rvv10 | 500 | Ba4Ca4Pb16O20Br8 | 23.508 | 15 | −255554.69523 | 6.0077 8.9514 | −0.566 | 0.0004 |
| Our DFT code | hse06 | 500 | Ba4Ca4Pb16O20Br8 | 23.042 | 3 | −255307.87147 | 5.9330 9.4736 |  |  |
| Our DFT code | r2scan+rvv10 | 500 | Ba4Ca4Pb16O20Br8 | 22.586 | 6 | −255554.75639 | 6.5059 9.4129 |  |  |
| Our DFT code | r2scan+rvv10 | 500 | Ba4Ca4Pb16O20Br8 | 23.042 | 6 | −255554.75564 | 6.2584 9.1779 |  |  |
| Our DFT code | r2scan+rvv10 | 500 | Ba4Ca4Pb16O20Br8 | 23.508 | 6 | −255554.69467 | 6.0176 8.9508 |  |  |
| Our DFT code | hse06 | 500 | Ba4Ca4Pb16O20Br8 | 22.586 | 3 | −255307.64843 | 6.1884 9.7352 |  |  |
| Our DFT code | hse06 | 500 | Ba4Ca4Pb16O20Br8 | 23.042 | 3 | −255307.88747 | 5.9402 9.4893 |  |  |
| Our DFT code | hse06 | 500 | Ba4Ca4Pb16O20Br8 | 23.508 | 3 | −255308.06694 | 5.6985 9.2418 |  |  |
